# A swap for S127: ZrTa2In3F23

Its self-consistent runs, the preliminary ones and those for corrections included. Energies and band edges depend on the cutoff and k-points, and different programs and functionals share no zero. A gap that is reported also takes in k-points off these meshes
| Program | Functional | Cutoff (eV) | Cell | Å³/atom | k-points | Energy (eV) | Band edges on its mesh (eV) | Pressure (GPa) | Largest force (eV/Å) |
| --- | --- | --- | --- | --- | --- | --- | --- | --- | --- |
| Our DFT code | r2scan+rvv10 | 500 | In3Zr1Ta2F23 | 12.839 | 18 | −59551.01317 | 2.6630 8.0612 | −0.115 | 0.0807 |
| Our DFT code | r2scan+rvv10 | 500 | In3Zr1Ta2F23 | 12.831 | 18 | −59551.01427 | 2.6556 8.0728 | −0.001 | 0.0037 |
| Our DFT code | r2scan+rvv10 | 500 | In3Zr1Ta2F23 | 12.831 | 58 | −59551.01419 | 2.6561 8.0728 | −0.000 | 0.0037 |
| Our DFT code | r2scan+rvv10 | 500 | In9Zr3Ta6F69 | 12.831 | 6 | −178653.03233 | 2.5669 8.0443 | 0.035 | 0.0041 |
| Our DFT code | r2scan+rvv10 (spin) | 500 | In9Zr3Ta6F69 | 12.831 | 6 | −178653.03233 | 2.5669 8.0443 | 0.035 | 0.0042 |
| Our DFT code | r2scan+rvv10 | 500 | Zr3In9Ta6F69 | 12.831 | 6 | −178652.82416 | 2.6581 8.0414 | 0.011 | 0.0228 |
| Our DFT code | r2scan+rvv10 (spin) | 500 | Zr3In9Ta6F69 | 12.831 | 6 | −178652.82416 | 2.6581 8.0414 | 0.011 | 0.0228 |
| Our DFT code | r2scan+rvv10 | 500 | In9Zr3Ta6F69 | 12.831 | 6 | −178652.84173 | 2.6568 8.0564 | −0.025 | 0.0177 |
| Our DFT code | r2scan+rvv10 (spin) | 500 | In9Zr3Ta6F69 | 12.831 | 6 | −178652.84173 | 2.6568 8.0564 | −0.025 | 0.0177 |
| Our DFT code | r2scan+rvv10 | 500 | In3Zr1Ta2F23 | 12.831 | 28 | −59551.01415 | 2.6556 8.0728 | −0.001 | 0.0037 |
| Our DFT code | r2scan+rvv10 | 500 | In3Zr1Ta2F23 | 12.831 | 18 | −59551.01427 | 2.6556 8.0728 |  |  |
| Our DFT code | r2scan+rvv10 | 500 | In3Zr1Ta2F23 | 12.831 | 14 | −59551.01408 | 2.6556 8.0728 | −0.001 | 0.0037 |
| Our DFT code | r2scan+rvv10 | 500 | In9Zr3Ta6F69 | 12.831 | 10 | −178653.03254 | 2.5660 8.0443 | 0.036 | 0.0041 |
| Our DFT code | r2scan+rvv10 | 500 | In9Zr3Ta6F69 | 12.831 | 6 | −178653.04205 | 2.6564 8.0726 | −0.000 | 0.0143 |
